# A search for hops corrected by DFT for F1-1: Ba3Sr2PbSe6O18

Its self-consistent runs
| Program | Functional | Cutoff (eV) | Cell | Å³/atom | k-points | Energy (eV) | Pressure (GPa) | Largest force (eV/Å) |
| --- | --- | --- | --- | --- | --- | --- | --- | --- |
| VASP | r2scan+rvv10 (charge -2) | 600 | Ba12Sr7Pb4Se24O72 | 16.306 | 1 | −1660.93061 | 1.936 | 0.2717 |
| VASP | r2scan+rvv10 (charge -2) | 600 | Ba12Sr7Pb4Se24O72 | 16.306 | 1 | −1660.95979 | 1.617 | 0.0308 |
| VASP | r2scan+rvv10 (charge -2) | 600 | Ba12Sr7Pb4Se24O72 | 16.306 | 1 | −1660.93465 | 1.936 | 0.2848 |
| VASP | r2scan+rvv10 (charge -2) | 600 | Ba12Sr7Pb4Se24O72 | 16.306 | 1 | −1660.96205 | 1.607 | 0.0389 |
| VASP | r2scan+rvv10 (charge -2) | 600 | Ba12Sr7Pb4Se24O72 | 16.306 | 1 | −1660.89301 | 1.916 | 0.3320 |
| VASP | r2scan+rvv10 (charge -2) | 600 | Ba12Sr7Pb4Se24O72 | 16.306 | 1 | −1660.92319 | 1.594 | 0.0365 |
| VASP | r2scan+rvv10 (charge -2) | 600 | Ba12Sr7Pb4Se24O72 | 16.306 | 1 | −1660.89554 | 1.920 | 0.3017 |
| VASP | r2scan+rvv10 (charge -2) | 600 | Ba12Sr7Pb4Se24O72 | 16.306 | 1 | −1660.92468 | 1.593 | 0.0483 |
| VASP | r2scan+rvv10 (charge -2) | 600 | Ba12Sr7Pb4Se24O72 | 16.306 | 1 | −1658.27243 | 2.632 | 0.4209 |
| VASP | r2scan+rvv10 (charge -2) | 600 | Ba12Sr7Pb4Se24O72 | 16.306 | 1 | −1658.32067 | 2.264 | 0.0526 |
| VASP | r2scan+rvv10 (charge -2) | 600 | Ba12Sr7Pb4Se24O72 | 16.306 | 1 | −1658.33416 | 2.257 | 0.1635 |
| VASP | r2scan+rvv10 (charge -2) | 600 | Ba12Sr7Pb4Se24O72 | 16.306 | 1 | −1658.10916 | 2.605 | 0.5430 |
| VASP | r2scan+rvv10 (charge -2) | 600 | Ba12Sr7Pb4Se24O72 | 16.306 | 1 | −1658.16070 | 2.253 | 0.0865 |
| VASP | r2scan+rvv10 (charge -2) | 600 | Ba12Sr7Pb4Se24O72 | 16.306 | 1 | −1658.17440 | 2.250 | 0.1647 |
| VASP | r2scan+rvv10 (charge -2) | 600 | Ba12Sr7Pb4Se24O72 | 16.306 | 1 | −1658.11615 | 2.619 | 0.3992 |
| VASP | r2scan+rvv10 (charge -2) | 600 | Ba12Sr7Pb4Se24O72 | 16.306 | 1 | −1658.15995 | 2.253 | 0.0547 |
| VASP | r2scan+rvv10 (charge -2) | 600 | Ba12Sr7Pb4Se24O72 | 16.306 | 1 | −1658.17373 | 2.251 | 0.1644 |
| VASP | r2scan+rvv10 (charge -2) | 600 | Ba12Sr7Pb4Se24O72 | 16.306 | 1 | −1658.00696 | 2.756 | 0.3486 |
| VASP | r2scan+rvv10 (charge -2) | 600 | Ba12Sr7Pb4Se24O72 | 16.306 | 1 | −1658.05031 | 2.378 | 0.0681 |
| VASP | r2scan+rvv10 (charge -2) | 600 | Ba12Sr7Pb4Se24O72 | 16.306 | 1 | −1658.00987 | 2.779 | 0.3444 |
| VASP | r2scan+rvv10 (charge -2) | 600 | Ba12Sr7Pb4Se24O72 | 16.306 | 1 | −1658.05099 | 2.392 | 0.0359 |
